# Searches of neighbouring compositions: BaMgZnCd2O5

DFT here is VASP in r²SCAN+rVV10. “The potential” is a learned interatomic potential.

Ba2ZnCdO4, as DFT relaxed it:
P21/m; a 6.036, b 3.561, c 12.040, α 90.0, β 98.3, γ 90.0
Ba 2e 0.290 0.750 0.625
Ba 2e 0.858 0.750 0.858
Zn 2e 0.205 0.750 0.362
Cd 2e 0.625 0.750 0.111
O 2e 0.274 0.750 0.985
O 2e 0.767 0.750 0.560
O 2e 0.078 0.250 0.745
O 2e 0.427 0.750 0.254
Ba has 7 or 8 O at 2.70–3.14 Å; Zn has 4 O at 1.99–2.01 Å; Cd has 5 O at 2.24–2.42 Å.

The relaxation of Ba2ZnCdO4 on the coarser k-mesh, printed by the script:
step   energy/eV  volume/Å³  force/(eV/Å)  pressure/GPa  cycles
   1  -247.28102    254.878        0.1372         0.553      10
   2  -247.29004    256.069        0.0074         0.069      15

VASP's OSZICAR for Ba2ZnCdO4, on the final 7×4×2 k-mesh:
       N       E                     dE             d eps       ncg     rms          rms(c)
DAV:   1    -0.247371232835E+03   -0.24737E+03   -0.44598E+00  7048   0.255E+01    0.230E+00
DAV:   2    -0.247294934894E+03    0.76298E-01   -0.60302E-01  7112   0.205E+01    0.121E+00
DAV:   3    -0.247293250781E+03    0.16841E-02   -0.58421E-02  7760   0.314E+00    0.542E-01
DAV:   4    -0.247292908474E+03    0.34231E-03   -0.89149E-03  7936   0.827E-01    0.145E-01
DAV:   5    -0.247292973589E+03   -0.65115E-04   -0.71249E-04  7632   0.286E-01    0.568E-02
DAV:   6    -0.247292997226E+03   -0.23637E-04   -0.16040E-04  7768   0.139E-01    0.228E-02
DAV:   7    -0.247293000485E+03   -0.32593E-05   -0.24273E-05  5680   0.952E-02
   1 F= -.24729300E+03 E0= -.24729300E+03  d E =-.537754E-12

BaCd2O3, as DFT relaxed it:
C2/m; a 14.578, b 3.542, c 14.745, α 90.0, β 104.6, γ 90.0
Ba 4i 0.978 0.000 0.750
Ba 4i 0.688 0.000 0.677
Cd 4i 0.831 0.500 0.866
Cd 2a 0.500 0.500 0.000
Cd 4i 0.839 0.500 0.564
Cd 4i 0.661 0.000 0.919
Cd 2c 0.500 0.500 0.500
O 4i 0.829 0.000 0.962
O 4i 0.501 0.000 0.610
O 4i 0.997 0.500 0.895
O 4i 0.832 0.500 0.714
O 4i 0.667 0.500 0.816
O 4i 0.830 0.000 0.470
Ba has 7 O at 2.65–2.80 Å; Cd has 5 or 6 O at 2.23–2.48 Å.

The relaxation of BaCd2O3 on the coarser k-mesh, printed by the script:
step   energy/eV  volume/Å³  force/(eV/Å)  pressure/GPa  cycles
   1  -380.46373    365.078         0.091         1.131       9
   2  -380.48007    368.284        0.0084         0.018      25

VASP's OSZICAR for BaCd2O3, on the final 7×4×2 k-mesh:
       N       E                     dE             d eps       ncg     rms          rms(c)
DAV:   1    -0.380538335179E+03   -0.38054E+03   -0.58717E+00 11088   0.147E+01    0.425E+00
DAV:   2    -0.380511624209E+03    0.26711E-01   -0.23893E-01 12416   0.404E+00    0.152E+00
DAV:   3    -0.380508668278E+03    0.29559E-02   -0.37996E-02 11824   0.887E-01    0.663E-01
DAV:   4    -0.380508967794E+03   -0.29952E-03   -0.77539E-03 13432   0.570E-01    0.139E-01
DAV:   5    -0.380508903726E+03    0.64068E-04   -0.10746E-03 11736   0.280E-01    0.576E-02
DAV:   6    -0.380508954119E+03   -0.50392E-04   -0.39470E-04 12960   0.799E-02    0.389E-02
DAV:   7    -0.380508962394E+03   -0.82748E-05   -0.65062E-05  9488   0.687E-02    0.103E-02
DAV:   8    -0.380508965607E+03   -0.32140E-05   -0.14510E-05  6640   0.267E-02
   1 F= -.38050897E+03 E0= -.38050897E+03  d E =-.386639E-19

BaZnCdO3, as DFT relaxed it:
Pmn21; a 3.505, b 11.080, c 4.479, α 90.0, β 90.0, γ 90.0
Ba 2a 0.500 0.733 0.494
Zn 2a 0.500 0.443 0.499
Cd 2a 0.500 0.068 0.490
O 2a 0.000 0.733 0.985
O 2a 0.000 0.935 0.490
O 2a 0.500 0.467 0.976
Ba has 8 O at 2.81–2.88 Å; Zn has 4 O at 1.95–2.16 Å; Cd has 5 O at 2.21–2.29 Å.

The relaxation of BaZnCdO3 on the coarser k-mesh, printed by the script:
step   energy/eV  volume/Å³  force/(eV/Å)  pressure/GPa  cycles
   1  -169.15246    173.007        0.1842         0.668       9
   2  -169.16156    173.974        0.0101         0.058      14

VASP's OSZICAR for BaZnCdO3, on the final 7×5×2 k-mesh:
       N       E                     dE             d eps       ncg     rms          rms(c)
DAV:   1    -0.169235168790E+03   -0.16924E+03   -0.33724E+00  5512   0.284E+01    0.230E+00
DAV:   2    -0.169163749145E+03    0.71420E-01   -0.52185E-01  5488   0.226E+01    0.108E+00
DAV:   3    -0.169163461898E+03    0.28725E-03   -0.43875E-02  6112   0.286E+00    0.432E-01
DAV:   4    -0.169163213633E+03    0.24826E-03   -0.56507E-03  6104   0.663E-01    0.135E-01
DAV:   5    -0.169163206132E+03    0.75011E-05   -0.43077E-04  6296   0.212E-01    0.430E-02
DAV:   6    -0.169163197155E+03    0.89770E-05   -0.46611E-05  5760   0.935E-02    0.169E-02
DAV:   7    -0.169163194034E+03    0.31217E-05   -0.83617E-06  3792   0.328E-02
   1 F= -.16916319E+03 E0= -.16916319E+03  d E =-.233579E-30

BaMg2O3, as DFT relaxed it:
Immm; a 3.584, b 4.157, c 10.525, α 90.0, β 90.0, γ 90.0
Ba 2a 0.000 0.000 0.000
Mg 4i 0.000 0.000 0.691
O 2c 0.500 0.500 0.000
O 4j 0.000 0.500 0.717
Ba has 8 O at 2.74–2.90 Å; Mg has 5 O at 2.01–2.10 Å.

The relaxation of BaMg2O3 on the coarser k-mesh, printed by the script:
step  energy/eV  volume/Å³  force/(eV/Å)  pressure/GPa  cycles
   1  -70.28314     78.965        0.0821        -0.861       7
   2   -70.2855     78.416        0.0047         -0.03      10

VASP's OSZICAR for BaMg2O3, on the final 7×6×5 k-mesh:
       N       E                     dE             d eps       ncg     rms          rms(c)
DAV:   1    -0.702922256272E+02   -0.70292E+02   -0.14511E+00  9624   0.136E+01    0.111E+00
DAV:   2    -0.702867887929E+02    0.54368E-02   -0.54392E-02 10910   0.268E+00    0.506E-01
DAV:   3    -0.702858989822E+02    0.88981E-03   -0.25023E-03 10224   0.428E-01    0.277E-01
DAV:   4    -0.702857007405E+02    0.19824E-03   -0.12678E-03 10164   0.371E-01    0.385E-02
DAV:   5    -0.702857073301E+02   -0.65896E-05   -0.89833E-05  9986   0.128E-01    0.234E-02
DAV:   6    -0.702857169274E+02   -0.95973E-05   -0.20565E-05 10496   0.417E-02    0.750E-03
DAV:   7    -0.702857164395E+02    0.48791E-06   -0.24101E-06  7298   0.220E-02
   1 F= -.70285716E+02 E0= -.70285716E+02  d E =-.644560E-23

BaCdO2, as DFT relaxed it:
Pnma; a 6.135, b 3.654, c 11.916, α 90.0, β 90.0, γ 90.0
Ba 4c 0.898 0.250 0.858
Cd 4c 0.407 0.750 0.893
O 4c 0.781 0.250 0.517
O 4c 0.354 0.250 0.249
Ba has 7 O at 2.71–2.85 Å; Cd has 5 O at 2.24–2.42 Å.

The relaxation of BaCdO2 on the coarser k-mesh, printed by the script:
step   energy/eV  volume/Å³  force/(eV/Å)  pressure/GPa  cycles
   1  -268.36683    270.196        0.0395        -1.096       9
   2   -268.3819    267.127        0.0072         0.005      11

VASP's OSZICAR for BaCdO2, on the final 6×4×2 k-mesh:
       N       E                     dE             d eps       ncg     rms          rms(c)
DAV:   1    -0.268787294322E+03   -0.26879E+03   -0.88452E+00  6120   0.227E+01    0.539E+00
DAV:   2    -0.268380947830E+03    0.40635E+00   -0.17534E+00  6384   0.110E+01    0.120E+00
DAV:   3    -0.268386110601E+03   -0.51628E-02   -0.15816E-01  6584   0.244E+00    0.621E-01
DAV:   4    -0.268384530819E+03    0.15798E-02   -0.15956E-02  7360   0.819E-01    0.355E-01
DAV:   5    -0.268384565767E+03   -0.34949E-04   -0.29845E-03  6248   0.356E-01    0.698E-02
DAV:   6    -0.268384590160E+03   -0.24392E-04   -0.35474E-04  7144   0.126E-01    0.457E-02
DAV:   7    -0.268384613874E+03   -0.23714E-04   -0.58131E-05  5784   0.740E-02    0.211E-02
DAV:   8    -0.268384611803E+03    0.20711E-05   -0.17623E-05  4360   0.487E-02
   1 F= -.26838461E+03 E0= -.26838461E+03  d E =-.919062E-11

Ba2ZnO3, as DFT relaxed it:
C2/c; a 5.804, b 11.333, c 12.566, α 90.0, β 93.5, γ 90.0
Ba 8f 0.768 0.205 0.153
Ba 8f 0.242 0.104 0.925
Zn 8f 0.771 0.498 0.663
O 8f 0.771 0.099 0.965
O 4e 0.500 0.497 0.750
O 4e 0.500 0.096 0.750
O 8f 0.683 0.171 0.367
Ba has 6 or 7 O at 2.64–3.08 Å; Zn has 4 O at 1.97–1.99 Å.

The relaxation of Ba2ZnO3 on the coarser k-mesh, printed by the script:
step   energy/eV  volume/Å³  force/(eV/Å)  pressure/GPa  cycles
   1  -382.37076    417.585        0.0959        -0.856      12
   2  -382.39571    412.515        0.0117        -0.018      14

VASP's OSZICAR for Ba2ZnO3, on the final 5×4×2 k-mesh:
       N       E                     dE             d eps       ncg     rms          rms(c)
DAV:   1    -0.382448723101E+03   -0.38245E+03   -0.58819E+00  9448   0.241E+01    0.204E+00
DAV:   2    -0.382417643400E+03    0.31080E-01   -0.57184E-01  9888   0.128E+01    0.135E+00
DAV:   3    -0.382417536425E+03    0.10697E-03   -0.17498E-01 10184   0.276E+00    0.711E-01
DAV:   4    -0.382413770078E+03    0.37663E-02   -0.35842E-02  9960   0.137E+00    0.390E-01
DAV:   5    -0.382413954139E+03   -0.18406E-03   -0.61955E-03  9896   0.481E-01    0.123E-01
DAV:   6    -0.382413749735E+03    0.20440E-03   -0.69887E-04 10552   0.232E-01    0.555E-02
DAV:   7    -0.382413785555E+03   -0.35819E-04   -0.97651E-04 10288   0.182E-01    0.603E-02
DAV:   8    -0.382413729755E+03    0.55799E-04   -0.20392E-04  8424   0.168E-01    0.186E-02
DAV:   9    -0.382413727029E+03    0.27265E-05   -0.99317E-05  8208   0.574E-02    0.778E-03
DAV:  10    -0.382413726054E+03    0.97490E-06   -0.37369E-06  4536   0.381E-02
   1 F= -.38241373E+03 E0= -.38241373E+03  d E =-.166485E-25

ZnO, as DFT relaxed it:
P63mc; a 3.231, b 3.231, c 5.201, α 90.0, β 90.0, γ 120.0
Zn 2b 0.667 0.333 0.500
O 2b 0.667 0.333 0.880
Zn has 4 O at 1.97–1.98 Å.

The relaxation of ZnO on the coarser k-mesh, printed by the script:
step  energy/eV  volume/Å³  force/(eV/Å)  pressure/GPa  cycles
   1  -35.15501     47.151        0.0141        -0.462       9
   2  -35.15548     47.012        0.0008        -0.015      11

VASP's OSZICAR for ZnO, on the final 8×8×5 k-mesh:
       N       E                     dE             d eps       ncg     rms          rms(c)
DAV:   1    -0.352203910836E+02   -0.35220E+02   -0.76944E-01  2976   0.310E+01    0.152E+00
DAV:   2    -0.351567958827E+02    0.63595E-01   -0.28610E-01  2848   0.243E+01    0.200E-01
DAV:   3    -0.351580750986E+02   -0.12792E-02   -0.52860E-03  2896   0.225E+00    0.146E-01
DAV:   4    -0.351578914423E+02    0.18366E-03   -0.57562E-04  3312   0.574E-01    0.425E-02
DAV:   5    -0.351578081302E+02    0.83312E-04   -0.74309E-05  2912   0.190E-01    0.804E-03
DAV:   6    -0.351578059614E+02    0.21689E-05   -0.10452E-05  3248   0.484E-02    0.695E-03
DAV:   7    -0.351578141409E+02   -0.81795E-05   -0.17866E-06  1840   0.248E-02    0.132E-03
DAV:   8    -0.351578125444E+02    0.15965E-05   -0.32413E-07  1744   0.707E-03    0.376E-04
DAV:   9    -0.351578118509E+02    0.69348E-06   -0.70229E-08  1424   0.717E-03
   1 F= -.35157812E+02 E0= -.35157812E+02  d E =-.109738E-28

BaO, as DFT relaxed it:
Fm-3m; a 5.522, b 5.522, c 5.522, α 90.0, β 90.0, γ 90.0
Ba 4a 0.000 0.000 0.000
O 4b 0.500 0.000 0.000
Ba has 6 O at 2.76 Å.

The relaxation of BaO on the coarser k-mesh, printed by the script:
step  energy/eV  volume/Å³  force/(eV/Å)  pressure/GPa  cycles
   1   -38.7773     42.511             0        -0.786      10
   2  -38.77823     42.097             0        -0.036      10

VASP's OSZICAR for BaO, on the final 7×7×7 k-mesh:
       N       E                     dE             d eps       ncg     rms          rms(c)
DAV:   1    -0.391787961152E+02   -0.39179E+02   -0.45506E+00  1840   0.563E+00    0.391E+00
DAV:   2    -0.388038420798E+02    0.37495E+00   -0.31919E+00  1936   0.735E+00    0.147E+00
DAV:   3    -0.387804049332E+02    0.23437E-01   -0.15324E-01  1808   0.183E+00    0.409E-01
DAV:   4    -0.387784434020E+02    0.19615E-02   -0.74003E-03  2080   0.539E-01    0.731E-02
DAV:   5    -0.387785030606E+02   -0.59659E-04   -0.31698E-04  1760   0.853E-02    0.468E-02
DAV:   6    -0.387785515422E+02   -0.48482E-04   -0.75476E-05  1984   0.454E-02    0.230E-02
DAV:   7    -0.387785423069E+02    0.92353E-05   -0.14505E-05  1808   0.151E-02    0.677E-03
DAV:   8    -0.387785418270E+02    0.47984E-06   -0.13455E-06  1968   0.587E-03
   1 F= -.38778542E+02 E0= -.38778542E+02  d E =-.312115E-38

The lowest states of the two searches for BaCd2O3, in the potential:
group  atoms  Å³/atom  meV/atom
C2/m      24    15.21       0.0
C2/m      18    15.35       2.8
Pmmn      12    15.69       3.0
C2/m      24    15.20       3.1
Imm2       6    15.69       3.3
Imm2       6    15.69       3.3
Immm       6    15.69       3.4
Immm       6    15.68       3.4
P21/m     24    15.29       9.9
C2/m      12    15.20      13.1
Pmn21     24    15.57      15.6
Pmmn      12    15.45      25.9

The lowest of them:
P-1; a 3.528, b 7.494, c 14.679, α 104.1, β 90.0, γ 103.6
Ba 2i 0.978 0.957 0.750
Ba 2i 0.688 0.376 0.676
Cd 2i 0.331 0.662 0.866
Cd 1a 0.000 0.000 0.000
Cd 2i 0.340 0.679 0.564
Cd 2i 0.662 0.323 0.918
Cd 1b 0.000 0.000 0.500
O 2i 0.829 0.659 0.961
O 2i 0.501 0.003 0.611
O 2i 0.498 0.996 0.895
O 2i 0.332 0.665 0.714
O 2i 0.167 0.335 0.816
O 2i 0.831 0.662 0.471
Ba has 7 O at 2.64–2.79 Å; Cd has 5 or 6 O at 2.22–2.48 Å.

The lowest states of the two searches for BaZnCdO3, in the potential:
group  atoms  Å³/atom  meV/atom
Pmn21     12    14.42       0.0
Pmn21     12    14.41       0.0
Pmmn      12    14.40       0.0
C2/m      24    14.35       1.5
C2/m      24    14.35       1.5
C2/m      36    14.37       1.9
C2/m      12    14.39       2.7
C2/m      12    14.39       2.7
C2/c      12    14.42       3.1
C2/c      12    14.42       3.1
P1        18    14.44       5.5
P-1       24    14.41       5.7

The lowest of them:
Pmn21; a 3.490, b 11.055, c 4.484, α 90.0, β 90.0, γ 90.0
Ba 2a 0.500 0.734 0.507
Zn 2a 0.500 0.443 0.500
Cd 2a 0.500 0.068 0.510
O 2a 0.000 0.734 0.016
O 2a 0.000 0.936 0.510
O 2a 0.500 0.464 0.024
Ba has 8 O at 2.81–2.87 Å; Zn has 4 O at 1.96–2.15 Å; Cd has 5 O at 2.19–2.27 Å.

The lowest states of the two searches for BaMgZnO3, in the potential:
group  atoms  Å³/atom  meV/atom
Pmmn      12    13.08       0.0
Pmmn      12    13.08       0.0
Pmm2      24    13.07       2.0
Pmmn      24    13.07       2.0
Cmm2      24    13.07       2.0
Pnma      24    13.07       2.3
C2/c      12    13.07       2.5
C2/c      12    13.07       2.5
Amm2      24    13.07       2.8
Pmm2      24    13.08       2.9
Imm2       6    13.07       2.9
Imm2       6    13.07       2.9

The lowest of them:
Pmmn (origin choice 1); a 3.532, b 4.229, c 10.509, α 90.0, β 90.0, γ 90.0
Ba 2b 0.500 0.000 0.755
Mg 2b 0.500 0.000 0.443
Zn 2b 0.500 0.000 0.063
O 2b 0.000 0.500 0.748
O 2a 0.000 0.000 0.965
O 2a 0.500 0.500 0.462
Ba has 8 O at 2.76–2.89 Å; Mg has 5 O at 2.00–2.12 Å; Zn has 5 O at 1.98–2.14 Å.

The lowest states of the two searches for BaMgCdO3, in the potential:
group  atoms  Å³/atom  meV/atom
C2/c      12    14.33       0.0
C2/c      12    14.33       0.0
C2/c      24    14.36       1.2
P-1       24    14.38       4.1
Imm2      18    14.37       4.3
Pmmn      12    14.38       5.4
Pmmn      12    14.38       5.4
C2        24    14.38       5.4
C2/m      12    14.38       5.7
C2/m      12    14.38       5.7
Fmm2      24    14.38       6.6
Pnma      24    14.41       7.9

The lowest of them:
C2/c; a 5.657, b 11.090, c 5.615, α 90.0, β 102.5, γ 90.0
Ba 4e 0.000 0.749 0.250
Mg 4e 0.000 0.944 0.750
Cd 4e 0.500 0.933 0.250
O 8f 0.229 0.952 0.498
O 4e 0.500 0.736 0.250
Ba has 8 O at 2.81–2.89 Å; Mg has 5 O at 2.00–2.12 Å; Cd has 5 O at 2.18–2.29 Å.

The lowest states of the two searches for BaMg2O3, in the potential:
group  atoms  Å³/atom  meV/atom
Immm       6    13.04       0.0
Immm       6    13.04       0.0
Cmcm      36    13.04       9.3
Cmcm      36    13.04       9.3
Cmcm      24    13.04      14.2
Cmcm      12    13.54      16.3
Cmcm      12    13.54      16.3
Pc        24    13.97      51.0
Cm        36    13.13      51.2
Imm2      18    13.53      52.6
Cmc21     12    14.91      54.1
Pna21     24    14.90      54.1

The lowest of them:
Immm; a 3.561, b 4.168, c 10.545, α 90.0, β 90.0, γ 90.0
Ba 2b 0.500 0.000 0.000
Mg 4j 0.000 0.500 0.809
O 2d 0.000 0.500 0.000
O 4i 0.000 0.000 0.785
Ba has 8 O at 2.74–2.88 Å; Mg has 5 O at 2.02–2.10 Å.

The lowest states of the two searches for BaZn2Cd2O5, in the potential:
group  atoms  Å³/atom  meV/atom
P21       20    15.09       0.0
P1        20    15.20       0.0
P1        20    15.19       0.2
P1        20    15.19       0.2
Pm        10    13.97       0.8
Pm        10    13.97       0.8
P21       20    15.32       2.2
P21       20    15.29       3.3
P21       20    15.29       3.3
Cm        30    13.71       3.8
P21       20    15.15       5.1
Cc        20    14.76       5.4

The lowest of them:
P21; a 6.298, b 5.529, c 9.168, α 90.0, β 109.0, γ 90.0
Ba 2a 0.936 0.516 0.121
Zn 2a 0.374 0.509 0.904
Zn 2a 0.543 0.516 0.293
Cd 2a 0.822 0.012 0.460
Cd 2a 0.735 0.509 0.671
O 2a 0.178 0.112 0.537
O 2a 0.715 0.113 0.653
O 2a 0.462 0.170 0.902
O 2a 0.953 0.033 0.130
O 2a 0.548 0.160 0.268
Ba has 5 O at 2.54–2.86 Å; Zn has 4 O at 1.92–2.00 Å; Cd has 4 O at 2.16–2.22 Å.

The lowest states of the two searches for BaMg2Cd2O5, in the potential:
group  atoms  Å³/atom  meV/atom
Pmm2      20    13.79       0.0
Pmmn      20    13.86       9.0
Pmmn      20    13.80      14.8
Pmm2      20    13.71      15.1
Pmm2      20    13.85      16.8
Amm2      10    13.79      17.5
Amm2      10    13.79      17.5
Ima2      20    13.82      17.6
P1        30    13.80      20.2
Pm        20    13.80      21.0
P1        30    13.79      21.4
Pm        20    13.79      21.9

The lowest of them:
Pmm2; a 3.517, b 4.443, c 17.648, α 90.0, β 90.0, γ 90.0
Ba 1b 0.000 0.500 0.922
Ba 1c 0.500 0.000 0.593
Mg 1a 0.000 0.000 0.211
Mg 1d 0.500 0.500 0.268
Mg 1b 0.000 0.500 0.104
Mg 1c 0.500 0.000 0.042
Cd 1c 0.500 0.000 0.803
Cd 1c 0.500 0.000 0.386
Cd 1b 0.000 0.500 0.715
Cd 1b 0.000 0.500 0.465
O 1b 0.000 0.500 0.215
O 1a 0.000 0.000 0.720
O 1c 0.500 0.000 0.262
O 1c 0.500 0.000 0.928
O 1d 0.500 0.500 0.048
O 1d 0.500 0.500 0.797
O 1a 0.000 0.000 0.468
O 1b 0.000 0.500 0.591
O 1d 0.500 0.500 0.383
O 1a 0.000 0.000 0.098
Ba has 8 O at 2.81–2.85 Å; Mg has 5 O at 1.97–2.22 Å; Cd has 5 O at 2.19–2.29 Å.

The lowest states of the two searches for BaMgZnCdO4, in the potential:
group  atoms  Å³/atom  meV/atom
P1        24    14.88       0.0
P1        24    14.88       0.0
P1        24    14.88       0.3
P1        24    14.88       0.3
P32       24    14.87       0.6
P31       24    14.87       0.6
P1        24    14.88       0.8
P1        24    14.88       0.8
P1        32    15.12       2.2
P31       24    14.77       5.0
P31       24    14.77       5.0
P1        24    14.86       6.3

The lowest of them:
P1; a 5.580, b 5.585, c 13.220, α 89.6, β 89.8, γ 60.1
Ba 0.002 0.371 0.837
Ba 0.370 0.628 0.165
Ba 0.626 0.002 0.498
Mg 0.606 0.974 0.251
Mg 0.974 0.420 0.586
Mg 0.582 0.025 0.747
Zn 0.025 0.387 0.084
Zn 0.389 0.586 0.415
Zn 0.414 0.612 0.917
Cd 0.316 0.684 0.666
Cd 0.996 0.319 0.334
Cd 0.681 0.000 0.000
O 0.367 0.901 0.343
O 0.736 0.363 0.012
O 0.900 0.733 0.678
O 0.100 0.637 0.989
O 0.636 0.263 0.321
O 0.267 0.101 0.656
O 0.098 0.511 0.459
O 0.389 0.099 0.126
O 0.614 0.483 0.542
O 0.491 0.900 0.874
O 0.902 0.615 0.208
O 0.520 0.384 0.792
Ba has 8 O at 2.71–2.99 Å; Mg has 4 O at 1.94–2.00 Å; Zn has 4 O at 1.94–2.06 Å; Cd has 4 O at 2.19–2.22 Å.

The lowest states of the two searches for Ba2ZnCdO4, in the potential:
group  atoms  Å³/atom  meV/atom
P21/m     16    15.93       0.0
P21/m     16    15.93       0.0
C2/m      16    16.04      11.4
P21/c     32    16.31      17.4
P-1       64    16.27      17.5
P1        48    16.28      18.4
P1        48    16.02      19.2
P1        48    16.28      19.3
P1        48    15.95      19.7
P1        48    16.29      19.7
P-1       16    16.32      19.9
P-1       16    16.32      19.9

The lowest of them:
P21/m; a 6.029, b 3.555, c 12.011, α 90.0, β 98.1, γ 90.0
Ba 2e 0.290 0.250 0.626
Ba 2e 0.858 0.250 0.859
Zn 2e 0.205 0.250 0.362
Cd 2e 0.626 0.250 0.111
O 2e 0.274 0.250 0.984
O 2e 0.766 0.250 0.558
O 2e 0.077 0.750 0.746
O 2e 0.428 0.250 0.253
Ba has 7 or 8 O at 2.69–3.15 Å; Zn has 4 O at 1.99–2.02 Å; Cd has 5 O at 2.22–2.43 Å.

The lowest states of the two searches for Ba2MgZnO4, in the potential:
group  atoms  Å³/atom  meV/atom
Pmm2      24    14.87       0.0
Pmm2      24    14.87       0.1
Pm        24    14.87       0.3
P21/m     16    14.86       0.4
Pmm2      32    14.86       0.4
Pm        24    14.86       0.5
Pm        24    14.86       0.6
Pmm2       8    14.86       0.6
Pmm2       8    14.86       0.6
Cmm2      32    14.86       0.7
Pm        24    14.86       0.8
P1        32    14.86       0.8

The lowest of them:
Pmm2; a 3.726, b 4.089, c 23.415, α 90.0, β 90.0, γ 90.0
Ba 1c 0.500 0.000 0.057
Ba 1b 0.000 0.500 0.272
Ba 1c 0.500 0.000 0.392
Ba 1b 0.000 0.500 0.604
Ba 1c 0.500 0.000 0.723
Ba 1b 0.000 0.500 0.940
Mg 1b 0.000 0.500 0.138
Mg 1b 0.000 0.500 0.804
Mg 1c 0.500 0.000 0.857
Zn 1c 0.500 0.000 0.193
Zn 1b 0.000 0.500 0.468
Zn 1c 0.500 0.000 0.527
O 1a 0.000 0.000 0.153
O 1d 0.500 0.500 0.175
O 1b 0.000 0.500 0.052
O 1c 0.500 0.000 0.279
O 1a 0.000 0.000 0.487
O 1d 0.500 0.500 0.508
O 1b 0.000 0.500 0.383
O 1c 0.500 0.000 0.611
O 1a 0.000 0.000 0.819
O 1d 0.500 0.500 0.842
O 1b 0.000 0.500 0.717
O 1c 0.500 0.000 0.944
Ba has 7 O at 2.60–2.96 Å; Mg has 5 O at 2.01–2.08 Å; Zn has 5 O at 1.99–2.09 Å.

The lowest of them:
Cm; a 54.701, b 4.601, c 3.447, α 90.0, β 93.6, γ 90.0
Ba 2a 0.510 0.000 0.036
Ba 2a 0.903 0.000 0.429
Ba 2a 0.617 0.500 0.641
Cd 2a 0.863 0.500 0.889
Cd 2a 0.943 0.500 0.969
Cd 2a 0.970 0.000 0.496
Cd 2a 0.835 0.000 0.360
Cd 2a 0.715 0.000 0.239
Cd 2a 0.745 0.500 0.769
Cd 2a 0.775 0.000 0.299
Cd 2a 0.804 0.500 0.829
Cd 2a 0.685 0.500 0.709
Cd 2a 0.550 0.500 0.576
Cd 2a 0.577 0.000 0.102
Cd 2a 0.656 0.000 0.180
O 2a 0.969 0.500 0.496
O 2a 0.903 0.500 0.933
O 2a 0.863 0.000 0.888
O 2a 0.510 0.500 0.538
O 2a 0.943 0.000 0.970
O 2a 0.804 0.000 0.829
O 2a 0.745 0.000 0.769
O 2a 0.715 0.500 0.239
O 2a 0.835 0.500 0.360
O 2a 0.775 0.500 0.299
O 2a 0.656 0.500 0.181
O 2a 0.576 0.500 0.102
O 2a 0.550 0.000 0.576
O 2a 0.684 0.000 0.708
O 2a 0.617 0.000 0.138
Ba has 8 O at 2.77–2.88 Å; Cd has 5 or 6 O at 2.17–2.41 Å.

The lowest states of the two searches for BaZnO2, in the potential:
group   atoms  Å³/atom  meV/atom
Cmcm        8    15.30       0.0
Cmcm        8    15.30       0.0
P3121      12    16.64       2.3
P3121      12    16.64       2.3
Pmmn        8    14.86      12.9
Pmmn        8    14.86      12.9
P4/nmm      8    14.87      15.5
P4/nmm      8    14.87      15.5
Iba2       16    15.74      24.9
P21/c      16    16.33      29.6
P21/c      16    16.33      29.6
Pbca       32    16.32      33.0

The lowest of them:
Cmcm; a 3.462, b 11.949, c 5.917, α 90.0, β 90.0, γ 90.0
Ba 4c 0.500 0.627 0.250
Zn 4c 0.000 0.608 0.750
O 4c 0.500 0.693 0.750
O 4b 0.500 0.000 0.000
Ba has 8 O at 2.74–3.06 Å; Zn has 4 O at 1.96–2.01 Å.
